# Thermal conductivity of the lattice: Y2V4Cu3O16, polymorph S3

The nominal charges in Y2V4Cu3O16 are Y +3, V +5, Cu +2 and O -2.

Thermal conductivity of the lattice of polymorph S3, from three-phonon and isotope scattering in the learned potential (phono3py, relaxation times, with the terms between branches)
| T (K) | Mean over directions (W/(m K)) | Share from coherence between branches |
| --- | --- | --- |
| 100 | 3.79 | 7% |
| 200 | 2.11 | 28% |
| 300 | 1.76 | 44% |
| 600 | 1.46 | 66% |
| 900 | 1.34 | 75% |

At 300 K, in W/(m K)
| Mean | Error bar | Along a | Along b | Along c | Mean with 30 nm grains |
| --- | --- | --- | --- | --- | --- |
| 1.8 | ±0.4 | 1.69 | 1.91 | 1.83 | 1.41 |

Sources of the error bar of S3, added in quadrature
| Source | Arithmetic | Change (W/(m K)) |
| --- | --- | --- |
| Mesh, carried on to an endless one | (1.760 − 1.497)/(∛(144/30) − 1) | 0.383 |
| Range of the constants | 1.477 − 1.497 | −0.020 |

Diffusivity κ/C and effusivity √(κC) of S3, from the mean conductivity and the harmonic heat capacity
| T (K) | κ (W/(m K)) | C (MJ/(m³ K)) | Diffusivity (mm²/s) | Effusivity (W √s/(m² K)) |
| --- | --- | --- | --- | --- |
| 100 | 3.79 | 1.12 | 3.39 | 2060 |
| 300 | 1.76 | 2.64 | 0.668 | 2150 |
| 600 | 1.46 | 3.24 | 0.451 | 2180 |

The modes of S3 at 300 K, with medians weighted by the heat carried as particles
| Median frequency (THz) | Speed (km/s) | Lifetime (ps) | Mean free path (nm) |
| --- | --- | --- | --- |
| 1.6 | 2.93 | 5.0 | 16 |

Anharmonicity of S3
| T (K) | Width ÷ frequency, capped at 100%, mean by heat capacity | Heat capacity in overdamped modes | Anharmonic share of the rms force |
| --- | --- | --- | --- |
| 100 | 1.0% | 0.0% | 17% |
| 300 | 3.1% | 0.0% | 25% |
| 600 | 6.0% | 0.0% | 33% |

Limits and warnings
The bar is the mean's alone, and covers the mesh and the range of the third-order constants, but those constants weren't tested against DFT for S3. It doesn't cover the harmonic supercell's size, four-phonon scattering, the shift of frequencies with temperature or defects, which may matter more.
Along the cell's longest repeat S3 conducts 1.81 W/(m K) at 300 K on the main mesh, and 1.15 on the coarser one. The main mesh is fine along that line and coarse across it, which can overstate the sound waves that run that way. So that value and the anisotropy aren't converged.
In S3 a coarser mesh changes the value at 300 K by −15%, so it isn't converged to better than that.
The potential has no spins, so magnetic order, its heat capacity and its coupling to the lattice are left out.
For Cu in S3 45% of the rms force isn't harmonic at 300 K, so that element's motion is rough from there.
No separate long-range electric term is added to the phonons, so the splitting of longitudinal from transverse optical modes is missing at Γ and rough near it.
The values are for a perfect crystal, and assume that the phase survives at each temperature.

Wall time and hardware
The test of anharmonicity, the third-order constants and phono3py's three runs, in the learned potential, for S3 (50 atoms in the cell): 3,431 s on one H100 and 20 CPU cores, both shared with up to five other calculations.
